# Inelastic neutron scattering: Na4MnSiPt2Pb4CSeF36, polymorph S80

The nominal charges in Na4MnSiPt2Pb4CSeF36 are Na +1, Mn +4, Si +4, Pt +4, Pb +2, C +4, Se +4 and F -1.

Inelastic neutron scattering of polymorph S80: peaks of a powder's coherent one-phonon spectrum at 20 K, from the learned potential's phonons, averaged over Q from 2 to 10 1/Å
A peak is a bin, 1.30 meV wide, that stands over three combined standard errors above the dip between it and any higher one. The search starts after the first bin that lies wholly above 0.1 THz, and at most the ten highest are listed. The spectrum is highest at 3.3 meV, with S = 0.3380 ±0.0058, but that bin doesn't pass this test, so the table omits it.
| Energy (meV) | THz | S (fm² per meV and atom) | Standard error of S over ten batches of directions |
| --- | --- | --- | --- |
| 13.7 | 3.31 | 0.1403 | ±0.0010 |
| 18.9 | 4.57 | 0.0548 | ±0.0009 |
| 21.5 | 5.20 | 0.0405 | ±0.0006 |
| 28.0 | 6.77 | 0.0652 | ±0.0007 |
| 31.9 | 7.72 | 0.0630 | ±0.0007 |
| 35.8 | 8.66 | 0.0569 | ±0.0008 |
| 61.9 | 14.96 | 0.0203 | ±0.0004 |
| 72.3 | 17.48 | 0.0205 | ±0.0004 |
| 74.9 | 18.11 | 0.0196 | ±0.0003 |
| 78.8 | 19.05 | 0.0250 | ±0.0002 |

Limits and warnings
The bars cover the sampling alone. Incoherent scattering, absorption, scattering by several phonons and the modes' widths are left out, as is which Q and E an instrument can reach.
With the force constants interpolated between the supercell's own wave vectors, S80 has imaginary modes down to 0.14i THz, which are left out of any sum that meets them. At q = (−1/19, 2/19, 2/19) in the conventional cell's reciprocal axes, interpolation gives 0.14i THz, and a supercell that holds that wave vector gives 0.20 THz. So that mode is an artefact of the interpolation.
In S80 53% of the rms force at 300 K isn't harmonic, so its values at that temperature and above are rough.
No separate long-range electric term is added to the phonons, so the splitting of longitudinal from transverse optical modes is missing at Γ and rough near it.
The potential has no spins, and magnetic scattering is left out.

Wall time and hardware
The phonons, the pair distributions and the neutron spectra together, in the learned potential, for S80 (50 atoms in the cell): 86 s on one H100 and 20 CPU cores, both shared with up to five other calculations.
